# Phonons of Al2O3 in DFT: Al5N3P2O12

Calculated with VASP (r²SCAN+rVV10) and phonopy.

## The displacements

| Run | Atom | Displacement (Å) | Energy above the undisplaced cell (meV) | Restoring force over displacement (eV/Å²) | Electronic steps |
| --- | --- | --- | --- | --- | --- |
| 1 | O 1 | −0.0100 0.0173 0.0000 | 4.04 | 20.618 | 11 |
| 2 | O 1 | −0.0093 −0.0054 −0.0169 | 3.02 | 15.236 | 11 |
| 3 | Al 49 | −0.0093 −0.0054 −0.0169 | 4.14 | 20.801 | 11 |
| 4 | O 1 | 0.0100 −0.0173 0.0000 | 4.46 | 19.908 | 11 |
| 5 | O 1 | 0.0093 0.0054 0.0169 | 3.57 | 15.776 | 11 |
| 6 | Al 49 | 0.0093 0.0054 0.0169 | 4.60 | 20.969 | 11 |

## The run that the report quotes

```
DAV:   5    -0.760441209805E+03   -0.13245E-02   -0.57130E-03   752   0.275E-01    0.110E-01
DAV:   6    -0.760441241842E+03   -0.32036E-04   -0.39499E-04   832   0.738E-02    0.133E-01
DAV:   7    -0.760441551338E+03   -0.30950E-03   -0.24772E-05   816   0.201E-02    0.267E-02
DAV:   8    -0.760441532875E+03    0.18463E-04   -0.21825E-05   800   0.200E-02    0.213E-02
DAV:   9    -0.760441549422E+03   -0.16547E-04   -0.17738E-06   424   0.944E-03    0.693E-03
DAV:  10    -0.760441554917E+03   -0.54947E-05   -0.15856E-06   408   0.691E-03    0.231E-03
DAV:  11    -0.760441555679E+03   -0.76226E-06   -0.54514E-07   408   0.366E-03
   1 F= -.76044156E+03 E0= -.76044156E+03  d E =-.881837E-14
```

```
  FREE ENERGIE OF THE ION-ELECTRON SYSTEM (eV)
  ---------------------------------------------------
  free  energy   TOTEN  =      -760.44155568 eV

  energy  without entropy=     -760.44155568  energy(sigma->0) =     -760.44155568
 POSITION                                       TOTAL-FORCE (eV/Angst)
 -----------------------------------------------------------------------------------
     -1.46504      2.75959     -7.56213         0.176799     -0.358966      0.114793
     -6.20478      2.74227     -7.56213        -0.033620     -0.004399      0.000890
     -3.82991      6.85566     -7.56213        -0.031971      0.009287     -0.000557
     -3.82991     -1.37113     -7.56213        -0.020248      0.002469     -0.000111
      0.91984      4.11340     -3.24091        -0.024840     -0.003085     -0.000693
     -3.82991      4.11340     -3.24091        -0.028097     -0.001209      0.003981
     -1.45504      8.22679     -3.24091        -0.027256      0.001620     -0.000414
     -1.45504      0.00000     -3.24091        -0.024413      0.005962     -0.008859
     -0.72752      4.22443     -5.40152        -0.003841     -0.018973      0.015240
     -5.47726      4.22443     -5.40152        -0.016541     -0.022287      0.003064
     -3.10239      8.33783     -5.40152        -0.016722     -0.018532     -0.002976
     -3.10239      0.11103     -5.40152        -0.007184     -0.021834     -0.003296
      1.64735      5.59556     -1.08030        -0.022291     -0.029495     -0.019744
     -3.10239      5.59556     -1.08030        -0.015749     -0.026798      0.003370
     -0.72752      9.70896     -1.08030        -0.014677     -0.017369      0.002583
     -0.72752      1.48217     -1.08030        -0.011065     -0.019164     -0.002504
     -4.02222     12.22916     -7.56213         0.022375      0.010150      0.000374
     -4.02222      4.00236     -7.56213        -0.019550      0.032897      0.002385
     -1.64735      8.11576     -7.56213         0.006883      0.032521      0.001136
     -6.39710      8.11576     -7.56213         0.021643      0.055873      0.000064
     -1.64735     13.60029     -3.24091         0.014886      0.020231     -0.001944
     -1.64735      5.37350     -3.24091         0.011547      0.022562      0.001863
      0.72752      9.48689     -3.24091         0.012232      0.023220      0.000695
     -4.02222      9.48689     -3.24091         0.012177      0.022963     -0.003983
     -1.64735      5.59556     -7.56213         0.012921      0.015157      0.000114
     -6.39710      5.59556     -7.56213         0.010460     -0.014047      0.000518
     -4.02222      9.70896     -7.56213        -0.061924      0.009748     -0.003520
     -4.02222      1.48217     -7.56213         0.013036     -0.032564      0.000286
      0.72752      6.96670     -3.24091         0.012366     -0.021264     -0.002755
     -4.02222      6.96670     -3.24091         0.014206     -0.021554     -0.002353
     -1.64735     11.08009     -3.24091         0.014217     -0.022325      0.002485
     -1.64735      2.85330     -3.24091         0.013866     -0.025210     -0.000712
     -3.10239     10.85802     -5.40152        -0.017119      0.018205     -0.004244
     -3.10239      2.63123     -5.40152        -0.016116      0.013719      0.014743
     -0.72752      6.74463     -5.40152        -0.011658      0.026054      0.002428
     -5.47726      6.74463     -5.40152        -0.014967      0.027765     -0.002039
     -0.72752     12.22916     -1.08030        -0.016204      0.035117      0.029084
     -0.72752      4.00236     -1.08030        -0.014992      0.021445     -0.000152
      1.64735      8.11576     -1.08030        -0.017122      0.028081     -0.005427
     -3.10239      8.11576     -1.08030        -0.011658      0.023686      0.000388
     -3.29471     13.71132     -5.40152         0.028123      0.000642     -0.001087
     -3.29471      5.48453     -5.40152         0.023293      0.002505      0.003535
     -0.91984      9.59793     -5.40152         0.023861     -0.000264      0.000296
     -5.66958      9.59793     -5.40152         0.023415      0.020391     -0.044243
     -0.91984     15.08246     -1.08030         0.038889      0.011439     -0.028907
     -0.91984      6.85566     -1.08030         0.021796      0.000881     -0.001683
      1.45504     10.96906     -1.08030         0.022460      0.003944      0.002784
     -3.29471     10.96906     -1.08030         0.030003     -0.001341      0.001351
     -2.37487     12.34019     -4.56132         0.000882      0.003874     -0.013120
     -2.37487      4.11340     -4.56132         0.001254      0.000619     -0.022778
     -0.00000      8.22680     -4.56132        -0.001287     -0.002152     -0.012882
     -4.74974      8.22680     -4.56132         0.005378     -0.010706     -0.005607
     -0.00000     13.71132     -0.24010        -0.024623      0.043713     -0.019882
     -0.00000      5.48453     -0.24010         0.011258      0.007529     -0.011514
      2.37487      9.59793     -0.24010         0.005837     -0.013091     -0.008152
     -2.37487      9.59793     -0.24010        -0.005625     -0.007692     -0.019965
     -4.74974     10.96906     -6.24172        -0.014534      0.044107      0.016728
     -4.74974      2.74226     -6.24172         0.008511      0.007597      0.008157
     -2.37487      6.85566     -6.24172         0.006209     -0.012079      0.007242
     -7.12461      6.85566     -6.24172        -0.005448     -0.008489      0.019810
     -2.37487     12.34019     -1.92050        -0.010992      0.009706      0.012035
     -2.37487      4.11340     -1.92050         0.003549      0.001342      0.011200
      0.00000      8.22679     -1.92050         0.004313     -0.004391      0.015726
     -4.74974      8.22679     -1.92050        -0.005367     -0.007012      0.019974
     -0.00000      5.48453     -6.72193        -0.015532     -0.003658     -0.017713
     -4.74974      5.48453     -6.72193         0.007665     -0.012564     -0.019194
     -2.37487      9.59793     -6.72193         0.018376      0.000379     -0.006001
     -2.37487      1.37113     -6.72193        -0.010798      0.068174     -0.034041
      2.37487      6.85566     -2.40071         0.000814     -0.003119     -0.003014
     -2.37487      6.85566     -2.40071         0.001431     -0.000012     -0.014309
     -0.00000     10.96906     -2.40071         0.003714     -0.005002     -0.020628
     -0.00000      2.74227     -2.40071        -0.001095      0.001907     -0.012121
     -2.37487      4.11340     -8.40233        -0.064753      0.102374     -0.027910
     -7.12461      4.11340     -8.40233         0.003177      0.001325      0.012859
     -4.74974      8.22679     -8.40233         0.006632     -0.021444      0.003692
     -4.74974     -0.00000     -8.40233        -0.001976      0.000362      0.013815
      0.00000      5.48453     -4.08111        -0.001516     -0.001400      0.012678
     -4.74974      5.48453     -4.08111         0.001105     -0.000715      0.013124
     -2.37487      9.59793     -4.08111         0.002659     -0.001197      0.015693
     -2.37487      1.37113     -4.08111        -0.010848      0.003861      0.019854
 -----------------------------------------------------------------------------------
    total drift:                                0.000098      0.000004      0.000077
```

## Frequencies at the wave vectors that the supercell holds, in THz

(0.500, 0.500, 0.500): 6.75 7.90 8.57 9.30 10.11 10.61 10.85 11.03 11.18 11.77 11.94 13.20 13.34 13.68 14.49 14.77 15.06 16.53 16.84 17.14 18.64 19.00 19.28 20.15 20.21 21.59 22.89 23.18 23.34 24.67

(0.000, 0.000, 0.500): 6.84 6.84 6.84 6.84 9.92 9.92 12.13 12.13 12.87 12.87 12.87 12.87 15.51 15.51 15.51 15.51 16.34 16.34 16.36 16.36 16.36 16.36 20.32 20.32 21.23 21.23 21.23 21.23 25.39 25.39

(0.000, 0.500, 0.000): 7.07 7.07 7.53 7.53 9.54 9.54 11.39 11.39 12.38 12.38 13.46 13.46 13.95 13.95 15.18 15.18 16.01 16.01 16.56 16.56 17.81 17.81 19.15 19.15 20.13 20.13 22.99 22.99 25.16 25.16
